# Local structure and the atoms' vibrations: Fr3Pd5, polymorph S3

Fr3Pd5 is treated as an alloy, with no charges.

Local structure and the atoms' vibrations of polymorph S3: near contacts, from PET-MAD's harmonic phonons
| Pair | Contacts in the primitive cell | Mean length (Å) | Static variance (Å²) | Thermal σ² at 20 K (Å²) | At 300 K | Range of lengths (Å) | Range of σ² at 300 K |
| --- | --- | --- | --- | --- | --- | --- | --- |
| Pd–Pd | 30 | 2.679 | 0.0015 | 0.0019 | 0.0058 | 2.631 to 2.746 | 0.0046 to 0.0076 |
| Fr–Pd from 3.25 Å | 6 | 3.271 | 0.0001 | 0.0026 | 0.0123 | 3.252 to 3.285 | 0.0119 to 0.0128 |
| Fr–Pd from 3.50 Å | 36 | 3.767 | 0.0353 | 0.0037 | 0.0272 | 3.502 to 4.171 | 0.0211 to 0.0394 |

The atoms' vibrations in S3, where β is the reduced partition function ratio for a nominal isotope one unit heavier than the element's mean mass
| Element | Kinetic energy at 300 K (meV) | Mean force constant (N/m) | 1000 ln β per mass unit at 300 K | At 600 K |
| --- | --- | --- | --- | --- |
| Pd | 40.19 | 121 | 0.51 | 0.13 |
| Fr | 38.98 | 36 | 0.03 | 0.01 |

Limits and warnings
The motion is harmonic, so the peaks are symmetric. These values have no error bar of their own.
For Fr in S3 47% of the rms force isn't harmonic at 600 K, so that element's motion is rough from there.
No neutron scattering length is tabulated for Fr in pymatgen, so no G(r) is given for neutrons.

Potential
The potential here is PET-MAD (pet-mad-s v1.6.0), an open one that learned r²SCAN and covers these elements. It has no spin–orbit coupling, and no bar covers that. Fr is given a mass of 223.02, and the heat and damage of radioactive decay are left out.

Wall time and hardware
The phonons and the pair distributions, in PET-MAD, for S3 (16 atoms in the cell): 155 s on 60 CPU cores, of which the potential used 32.
